# Phonons of TiH2 in DFT: MgTiH2N

Calculated with VASP (r²SCAN+rVV10) and phonopy.

## The displacements

| Run | Atom | Displacement (Å) | Energy above the undisplaced cell (meV) | Restoring force over displacement (eV/Å²) | Electronic steps |
| --- | --- | --- | --- | --- | --- |
| 1 | Ti 1 | 0.0000 0.0141 0.0141 | 2.50 | 12.873 | 17 |
| 2 | H 28 | 0.0000 0.0141 0.0141 | 1.04 | 5.959 | 15 |
| 3 | Ti 1 | 0.0000 −0.0141 −0.0141 | 2.50 | 12.950 | 15 |
| 4 | H 28 | 0.0000 −0.0141 −0.0141 | 1.05 | 5.957 | 15 |

## The run that the report quotes

```
DAV:   9    -0.632431990832E+03   -0.15049E-02   -0.59642E-03 16752   0.420E-01    0.167E-01
DAV:  10    -0.632432006337E+03   -0.15505E-04   -0.14301E-03 16672   0.314E-01    0.119E-01
DAV:  11    -0.632431827692E+03    0.17865E-03   -0.74772E-04 16736   0.189E-01    0.303E-02
DAV:  12    -0.632431854903E+03   -0.27212E-04   -0.24148E-04 17000   0.775E-02    0.210E-02
DAV:  13    -0.632431863515E+03   -0.86114E-05   -0.70214E-05 14248   0.463E-02    0.124E-02
DAV:  14    -0.632431867459E+03   -0.39440E-05   -0.27061E-05 10240   0.292E-02    0.994E-03
DAV:  15    -0.632431867597E+03   -0.13882E-06   -0.11233E-05  9456   0.224E-02
   1 F= -.63243187E+03 E0= -.63230416E+03  d E =-.255422E+00
```

```
  FREE ENERGIE OF THE ION-ELECTRON SYSTEM (eV)
  ---------------------------------------------------
  free  energy   TOTEN  =      -632.43186760 eV

  energy  without entropy=     -632.17644553  energy(sigma->0) =     -632.30415657
 POSITION                                       TOTAL-FORCE (eV/Angst)
 -----------------------------------------------------------------------------------
      1.09860      1.09860      1.09860        -0.018462     -0.023875     -0.023875
      1.09860      3.29581      3.29581         0.000082      0.002374      0.002374
      1.09860      5.49301      5.49301         0.021943     -0.027000     -0.027000
      3.29581      1.09860      3.29581         0.001215     -0.000120      0.001306
      3.29581      3.29581      5.49301        -0.001022      0.001270     -0.000107
      3.29581      5.49301      7.69021         0.000039      0.000149      0.000054
      5.49301      1.09860      5.49301         0.000524     -0.005512     -0.005041
      5.49301      3.29581      7.69021         0.001458     -0.000783     -0.001231
      5.49301      5.49301      9.88742        -0.001260     -0.001278     -0.000807
      3.29581      3.29581      1.09860         0.001215      0.001306     -0.000120
      3.29581      5.49301      3.29581        -0.001022     -0.000107      0.001270
      3.29581      7.69021      5.49301         0.000039      0.000054      0.000149
      5.49301      3.29581      3.29581         0.000298      0.000178      0.000178
      5.49301      5.49301      5.49301         0.000017     -0.000072     -0.000072
      5.49301      7.69021      7.69021         0.000212     -0.000008     -0.000008
      7.69021      3.29581      5.49301        -0.000565     -0.000791      0.000605
      7.69021      5.49301      7.69021         0.000144      0.000052      0.000087
      7.69021      7.69021      9.88742         0.000594      0.000702     -0.000710
      5.49301      5.49301      1.09860         0.000524     -0.005041     -0.005512
      5.49301      7.69021      3.29581         0.001458     -0.001231     -0.000783
      5.49301      9.88742      5.49301        -0.001260     -0.000807     -0.001278
      7.69021      5.49301      3.29581        -0.000565      0.000605     -0.000791
      7.69021      7.69021      5.49301         0.000144      0.000087      0.000052
      7.69021      9.88742      7.69021         0.000594     -0.000710      0.000702
      9.88742      5.49301      5.49301         0.000051     -0.000696     -0.000696
      9.88742      7.69021      7.69021         0.000066     -0.000707     -0.000707
      9.88742      9.88742      9.88742         0.000049     -0.000600     -0.000600
      3.29581      3.29581      3.29581        -0.000049     -0.000600     -0.000600
      3.29581      5.49301      5.49301        -0.000051     -0.000696     -0.000696
      3.29581      7.69021      7.69021        -0.000066     -0.000707     -0.000707
      5.49301      3.29581      5.49301         0.000565     -0.000791      0.000605
      5.49301      5.49301      7.69021        -0.000144      0.000052      0.000087
      5.49301      7.69021      9.88742        -0.000594      0.000702     -0.000710
      7.69021      3.29581      7.69021        -0.001458     -0.000783     -0.001231
      7.69021      5.49301      9.88742         0.001260     -0.001278     -0.000807
      7.69021      7.69021     12.08462        -0.000524     -0.005512     -0.005041
      5.49301      5.49301      3.29581         0.000565      0.000605     -0.000791
      5.49301      7.69021      5.49301        -0.000144      0.000087      0.000052
      5.49301      9.88742      7.69021        -0.000594     -0.000710      0.000702
      7.69021      5.49301      5.49301        -0.000017     -0.000072     -0.000072
      7.69021      7.69021      7.69021        -0.000212     -0.000008     -0.000008
      7.69021      9.88742      9.88742        -0.000298      0.000178      0.000178
      9.88742      5.49301      7.69021        -0.000039      0.000149      0.000054
      9.88742      7.69021      9.88742        -0.001215     -0.000120      0.001306
      9.88742      9.88742     12.08462         0.001022      0.001270     -0.000107
      7.69021      7.69021      3.29581        -0.001458     -0.001231     -0.000783
      7.69021      9.88742      5.49301         0.001260     -0.000807     -0.001278
      7.69021     12.08462      7.69021        -0.000524     -0.005041     -0.005512
      9.88742      7.69021      5.49301        -0.000039      0.000054      0.000149
      9.88742      9.88742      7.69021        -0.001215      0.001306     -0.000120
      9.88742     12.08462      9.88742         0.001022     -0.000107      0.001270
     12.08462      7.69021      7.69021         0.018462     -0.023875     -0.023875
     12.08462      9.88742      9.88742        -0.000082      0.002374      0.002374
     12.08462     12.08462     12.08462        -0.021943     -0.027000     -0.027000
      0.00000      6.57747      6.57747        -0.000000      0.183141      0.183141
      0.00000      2.19720      2.19720        -0.000000     -0.024719     -0.024719
      0.00000      4.39441      4.39441        -0.000000     -0.022828     -0.022828
      2.19720      0.00000      2.19720        -0.012278      0.007800     -0.011921
      2.19720      2.19720      4.39441        -0.000041      0.000496      0.001062
      2.19720      4.39441      6.59161         0.010993     -0.012441      0.007978
      4.39441      0.00000      4.39441        -0.010993      0.007978     -0.012441
      4.39441      2.19720      6.59161         0.012278     -0.011921      0.007800
      4.39441      4.39441      8.78882         0.000041      0.001062      0.000496
      2.19720      2.19720      0.00000        -0.012278     -0.011921      0.007800
      2.19720      4.39441      2.19720        -0.000041      0.001062      0.000496
      2.19720      6.59161      4.39441         0.010993      0.007978     -0.012441
      4.39441      2.19720      2.19720         0.000088      0.001707      0.001707
      4.39441      4.39441      4.39441         0.002664      0.002301      0.002301
      4.39441      6.59161      6.59161        -0.000012      0.000841      0.000841
      6.59161      2.19720      4.39441        -0.000000     -0.000194     -0.000759
      6.59161      4.39441      6.59161        -0.000000     -0.004386     -0.000536
      6.59161      6.59161      8.78882        -0.000000      0.002203     -0.002448
      4.39441      4.39441      0.00000        -0.010993     -0.012441      0.007978
      4.39441      6.59161      2.19720         0.012278      0.007800     -0.011921
      4.39441      8.78882      4.39441         0.000041      0.000496      0.001062
      6.59161      4.39441      2.19720        -0.000000     -0.000759     -0.000194
      6.59161      6.59161      4.39441        -0.000000     -0.000536     -0.004386
      6.59161      8.78882      6.59161        -0.000000     -0.002448      0.002203
      8.78882      4.39441      4.39441        -0.002664      0.002301      0.002301
      8.78882      6.59161      6.59161         0.000012      0.000841      0.000841
      8.78882      8.78882      8.78882        -0.000088      0.001707      0.001707
 -----------------------------------------------------------------------------------
    total drift:                               -0.000000     -0.001164     -0.001164
```

## Frequencies at the wave vectors that the supercell holds, in THz

(0.333, 0.333, 0.333): 4.42 4.42 8.64 34.97 34.97 37.66 38.70 39.87 39.87

(0.000, −0.333, −0.333): 5.44 5.44 9.25 35.88 35.88 35.99 40.16 40.46 40.46

(0.000, −0.333, 0.333): 6.28 8.23 8.67 35.28 36.61 38.15 38.37 39.36 41.53
